# The filling of voids for S198: CaSm5Po4P3

Its self-consistent runs, the preliminary ones and those for corrections included. Energies and band edges depend on the program, functional, cutoff and k-points. VASP's pressures are less well converged than its energies
| Program | Functional | Cutoff (eV) | Cell | Å³/atom | k-points | Energy (eV) | Pressure (GPa) | Largest force (eV/Å) |
| --- | --- | --- | --- | --- | --- | --- | --- | --- |
| VASP | r2scan+rvv10 (spin, 4f in the core) | 500 | Ca4Sm10P6Po8 | 29.062 | 6 | −909.13547 |  | 0.4707 |
| VASP | r2scan+rvv10 (4f in the core) | 600 | Ca4Sm10P6Po8 | 29.313 | 14 | −909.32703 | 0.016 | 0.0042 |
| VASP | r2scan+rvv10 (spin, 4f in the core) | 500 | Ca4Sm10P6Po8 | 29.313 | 18 | −909.24548 |  | 0.0472 |
| VASP | r2scan+rvv10 (4f in the core) | 500 | Ca4Sm10P6Po8 | 29.313 | 18 | −909.24549 |  | 0.0468 |
| VASP | r2scan+rvv10 (4f in the core) | 600 | Ca4Sm10P6Po8 | 29.313 | 38 | −909.34121 | 0.053 | 0.0289 |
| VASP | r2scan+rvv10 (spin) | 500 | Ca1Po1 | 34.998 | 8 | −73.74196 |  | 0.0000 |
| VASP | r2scan+rvv10 | 600 | Ca1Po1 | 34.303 | 8 | −73.75311 | 0.110 | 0.0000 |
| VASP | r2scan+rvv10 | 600 | Ca1Po1 | 34.303 | 20 | −73.77820 | −0.017 | 0.0000 |
| VASP | r2scan+rvv10 (spin, 4f in the core) | 500 | Sm2Po1P1 | 28.692 | 8 | −133.30987 |  | 0.5239 |
| VASP | r2scan+rvv10 (4f in the core) | 600 | Sm2Po1P1 | 28.274 | 10 | −133.35822 | 0.003 | 0.0029 |
| VASP | r2scan+rvv10 (spin, 4f in the core) | 500 | Sm2Po1P1 | 28.274 | 35 | −133.36045 |  | 0.0420 |
| VASP | r2scan+rvv10 (4f in the core) | 500 | Sm2Po1P1 | 28.274 | 35 | −133.36045 |  | 0.0420 |
| VASP | r2scan+rvv10 (4f in the core) | 600 | Sm2Po1P1 | 28.274 | 132 | −133.36176 | 0.023 | 0.0550 |
| VASP | r2scan+rvv10 (spin, 4f in the core) | 500 | P2Sm3Po1 | 27.091 | 7 | −175.44936 |  | 0.5604 |
| VASP | r2scan+rvv10 (4f in the core) | 600 | P2Sm3Po1 | 26.915 | 10 | −175.48736 | −0.012 | 0.0027 |
| VASP | r2scan+rvv10 (spin, 4f in the core) | 500 | P2Sm3Po1 | 26.915 | 19 | −175.51288 |  | 0.1064 |
| VASP | r2scan+rvv10 (4f in the core) | 500 | P2Sm3Po1 | 26.915 | 19 | −175.51288 |  | 0.1045 |
| VASP | r2scan+rvv10 (4f in the core) | 600 | P2Sm3Po1 | 26.915 | 50 | −175.53329 | −0.048 | 0.0957 |
| VASP | r2scan+rvv10 (spin, 4f in the core) | 500 | Sm6Po4P2 | 30.209 | 7 | −448.46070 |  | 0.5254 |
| VASP | r2scan+rvv10 (4f in the core) | 600 | Sm6Po4P2 | 29.846 | 10 | −448.55097 | −0.011 | 0.0189 |
| VASP | r2scan+rvv10 (spin, 4f in the core) | 500 | Sm6Po4P2 | 29.846 | 30 | −448.54584 |  | 0.0552 |
| VASP | r2scan+rvv10 (4f in the core) | 500 | Sm6Po4P2 | 29.846 | 30 | −448.54584 |  | 0.0554 |
| VASP | r2scan+rvv10 (4f in the core) | 600 | Sm6Po4P2 | 29.846 | 46 | −448.57328 | 0.005 | 0.0408 |
| VASP | r2scan+rvv10 (spin, 4f in the core) | 500 | P6Po2Sm8 | 26.478 | 5 | −435.04980 |  | 0.3119 |
| VASP | r2scan+rvv10 (4f in the core) | 600 | P6Po2Sm8 | 26.295 | 5 | −435.10162 | 0.016 | 0.0079 |
| VASP | r2scan+rvv10 (spin, 4f in the core) | 500 | P6Po2Sm8 | 26.295 | 20 | −435.24084 |  | 0.0842 |
| VASP | r2scan+rvv10 (4f in the core) | 500 | P6Po2Sm8 | 26.295 | 20 | −435.24084 |  | 0.0824 |
| VASP | r2scan+rvv10 (4f in the core) | 600 | P6Po2Sm8 | 26.295 | 28 | −435.24898 | −0.010 | 0.0672 |
| VASP | r2scan+rvv10 (4f in the core) | 600 | Ca4Sm10P6Po8 | 29.313 | 36 | −909.34440 | 0.076 | 0.0256 |
